# A search for the first reaction for S192: CaSm5Po4P3

Its self-consistent runs, the preliminary ones and those for corrections included. Energies and band edges depend on the program, functional, cutoff and k-points. More runs aren't shown, and the results use them
| Program | Functional | Cutoff (eV) | Cell | Å³/atom | k-points | Energy (eV) | Pressure (GPa) | Largest force (eV/Å) |
| --- | --- | --- | --- | --- | --- | --- | --- | --- |
| VASP | r2scan+rvv10 (spin) | 500 | Ta2P2 | 15.657 | 14 | −123.34582 |  | 0.0943 |
| VASP | r2scan+rvv10 | 600 | Ta2P2 | 15.642 | 14 | −123.35941 | −0.018 | 0.0097 |
| VASP | r2scan+rvv10 | 600 | Ta2P2 | 15.642 | 60 | −123.33566 | 0.028 | 0.0106 |
| VASP | r2scan+rvv10 (spin) | 500 | Ta2P2 | 15.642 | 48 | −123.32049 |  | 0.0021 |
| VASP | r2scan+rvv10 | 500 | Ta2P2 | 15.642 | 48 | −123.32049 |  | 0.0020 |
| VASP | r2scan+rvv10 | 600 | Ta2P2 | 15.642 | 161 | −123.33529 | 0.004 | 0.0119 |
| VASP | r2scan+rvv10 (spin) | 500 | Ta24P12 | 15.832 | 5 | −1353.19641 |  | 0.2956 |
| VASP | r2scan+rvv10 | 600 | Ta24P12 | 15.694 | 9 | −1353.34436 | 0.015 | 0.0064 |
| VASP | r2scan+rvv10 (spin) | 500 | Ta24P12 | 15.694 | 18 | −1353.33290 |  | 0.1630 |
| VASP | r2scan+rvv10 | 500 | Ta24P12 | 15.694 | 18 | −1353.33290 |  | 0.1632 |
| VASP | r2scan+rvv10 | 600 | Ta24P12 | 15.694 | 28 | −1353.48277 | 0.013 | 0.1414 |
